# Excerpts of the DFT runs: TaTi4NbVPS16Cl4

Calculated with VASP (r²SCAN+rVV10).

The nominal charges in TaTi4NbVPS16Cl4 are Ta +5, Ti +4, Nb +5, V +5, P +5, S -2 and Cl -1.

VASP, the last line of OSZICAR for every state that had DFT:
polymorph F1, state F1-1, 56 atoms: 1 F= -.68536655E+03 E0= -.68536156E+03  d E =-.997161E-02  mag=     8.0185
    E0 / atoms = -685.36156 / 56 = -12.23860 eV
polymorph F2, state F2-1, 56 atoms: 1 F= -.68535049E+03 E0= -.68534059E+03  d E =-.198143E-01  mag=     8.0895
    E0 / atoms = -685.34059 / 56 = -12.23822 eV
polymorph F3, state F3-1, 56 atoms: 1 F= -.68525002E+03 E0= -.68524085E+03  d E =-.183289E-01  mag=     8.0548
    E0 / atoms = -685.24085 / 56 = -12.23644 eV
polymorph F2, state F2-7, 56 atoms: 1 F= -.68517576E+03 E0= -.68517574E+03  d E =-.306466E-04  mag=     8.0007
    E0 / atoms = -685.17574 / 56 = -12.23528 eV
polymorph F1, state F1-9, 56 atoms: 1 F= -.68519194E+03 E0= -.68517154E+03  d E =-.407962E-01  mag=     8.3425
    E0 / atoms = -685.17154 / 56 = -12.23521 eV
polymorph F3, state F3-28, 56 atoms: 1 F= -.68516752E+03 E0= -.68516752E+03  d E =-.317794E-11  mag=     8.0003
    E0 / atoms = -685.16752 / 56 = -12.23513 eV
polymorph S42, state S42, 56 atoms: 1 F= -.68510163E+03 E0= -.68508816E+03  d E =-.269357E-01  mag=     7.2263
    E0 / atoms = -685.08816 / 56 = -12.23372 eV
polymorph F1, state F1-47, 56 atoms: 1 F= -.68506583E+03 E0= -.68506583E+03  d E =-.491686E-07  mag=    10.0000
    E0 / atoms = -685.06583 / 56 = -12.23332 eV
polymorph F2, state F2-92, 56 atoms: 1 F= -.68500251E+03 E0= -.68500250E+03  d E =-.246854E-04  mag=     8.0000
    E0 / atoms = -685.00250 / 56 = -12.23219 eV
polymorph F3, state F3-181, 56 atoms: 1 F= -.68499136E+03 E0= -.68499136E+03  d E =-.134225E-11  mag=     8.0000
    E0 / atoms = -684.99136 / 56 = -12.23199 eV
polymorph S84, state S84, 56 atoms: 1 F= -.68489776E+03 E0= -.68488649E+03  d E =-.225314E-01  mag=     9.0385
    E0 / atoms = -684.88649 / 56 = -12.23012 eV
polymorph S78, state S78, 56 atoms: 1 F= -.68480050E+03 E0= -.68477862E+03  d E =-.437570E-01  mag=     8.5614
    E0 / atoms = -684.77862 / 56 = -12.22819 eV
polymorph S75, state S75, 56 atoms: 1 F= -.68477327E+03 E0= -.68477025E+03  d E =-.604568E-02  mag=     8.0320
    E0 / atoms = -684.77025 / 56 = -12.22804 eV
polymorph F1, state F1-270, 56 atoms: 1 F= -.68477214E+03 E0= -.68476880E+03  d E =-.668708E-02  mag=     8.0065
    E0 / atoms = -684.76880 / 56 = -12.22801 eV
polymorph S75, state S87, 56 atoms: 1 F= -.68474586E+03 E0= -.68474280E+03  d E =-.611688E-02  mag=     8.0365
    E0 / atoms = -684.74280 / 56 = -12.22755 eV
polymorph S88, state S88, 28 atoms: 1 F= -.34236130E+03 E0= -.34235132E+03  d E =-.199643E-01  mag=     2.7886
    E0 / atoms = -342.35132 / 28 = -12.22683 eV
polymorph F3, state F3-427, 56 atoms: 1 F= -.68464486E+03 E0= -.68464486E+03  d E =-.376525E-05  mag=    10.0014
    E0 / atoms = -684.64486 / 56 = -12.22580 eV
polymorph F2, state F2-282, 56 atoms: 1 F= -.68463846E+03 E0= -.68463702E+03  d E =-.287751E-02  mag=     8.0057
    E0 / atoms = -684.63702 / 56 = -12.22566 eV
polymorph S95, state S95, 56 atoms: 1 F= -.68462968E+03 E0= -.68460442E+03  d E =-.505234E-01  mag=     9.1730
    E0 / atoms = -684.60442 / 56 = -12.22508 eV
polymorph S97, state S97, 56 atoms: 1 F= -.68461783E+03 E0= -.68459231E+03  d E =-.510492E-01  mag=     9.1617
    E0 / atoms = -684.59231 / 56 = -12.22486 eV
polymorph S97, state S107, 56 atoms: 1 F= -.68459777E+03 E0= -.68457752E+03  d E =-.405015E-01  mag=     8.7712
    E0 / atoms = -684.57752 / 56 = -12.22460 eV
polymorph F1, state F1-SQS, 56 atoms: 1 F= -.68171276E+03 E0= -.68170495E+03  d E =-.156373E-01  mag=     7.8812
    E0 / atoms = -681.70495 / 56 = -12.17330 eV
The same for the competing phases that are in no reaction up to 1200 K:
V3S4, 7 atoms: 1 F= -.87496137E+02 E0= -.87492468E+02  d E =-.733978E-02  mag=     2.0257
    E0 / atoms = -87.49247 / 7 = -12.49892 eV
Ta4VS8, 26 atoms: 1 F= -.59767547E+03 E0= -.59765546E+03  d E =-.400218E-01  mag=     3.6975
    E0 / atoms = -597.65546 / 26 = -22.98675 eV
Ti4VS8, 13 atoms: 1 F= -.15864444E+03 E0= -.15863061E+03  d E =-.276588E-01  mag=     2.1532
    E0 / atoms = -158.63061 / 13 = -12.20235 eV
P2 (a lone molecule), 2 atoms: 1 F= -.15544250E+02 E0= -.15544250E+02  d E =-.756126E-11
    E0 / atoms = -15.54425 / 2 = -7.77212 eV

VASP's OSZICAR for state F1-1:
       N       E                     dE             d eps       ncg     rms          rms(c)
DAV:   1     0.689431195540E+04    0.68943E+04   -0.19866E+05 17472   0.168E+03
DAV:   2     0.907793728754E+03   -0.59865E+04   -0.56374E+04 23384   0.868E+02
DAV:   3    -0.623631087207E+03   -0.15314E+04   -0.14515E+04 27960   0.481E+02
DAV:   4    -0.854606707938E+03   -0.23098E+03   -0.22453E+03 30256   0.267E+02
DAV:   5    -0.880460610084E+03   -0.25854E+02   -0.25248E+02 30304   0.816E+01
DAV:   6    -0.885294877141E+03   -0.48343E+01   -0.46905E+01 30968   0.265E+01    0.129E+02
DAV:   7    -0.692453980486E+03    0.19284E+03   -0.96045E+01 27232   0.553E+01    0.672E+01
DAV:   8    -0.687375486039E+03    0.50785E+01   -0.70854E+01 29360   0.400E+01    0.453E+01
DAV:   9    -0.683574155052E+03    0.38013E+01   -0.31380E+01 28440   0.250E+01    0.350E+01
DAV:  10    -0.683513678062E+03    0.60477E-01   -0.14414E+01 29032   0.182E+01    0.260E+01
DAV:  11    -0.684820411076E+03   -0.13067E+01   -0.55241E+00 29000   0.881E+00    0.166E+01
DAV:  12    -0.685224715339E+03   -0.40430E+00   -0.37281E+00 28712   0.923E+00    0.577E+00
DAV:  13    -0.685238528847E+03   -0.13814E-01   -0.87425E-01 29880   0.507E+00    0.577E+00
DAV:  14    -0.685298886407E+03   -0.60358E-01   -0.22814E-01 30392   0.237E+00    0.460E+00
DAV:  15    -0.685348374743E+03   -0.49488E-01   -0.15573E-01 28936   0.159E+00    0.199E+00
DAV:  16    -0.685359589751E+03   -0.11215E-01   -0.85499E-02 28776   0.153E+00    0.833E-01
DAV:  17    -0.685363988446E+03   -0.43987E-02   -0.20009E-02 30344   0.573E-01    0.641E-01
DAV:  18    -0.685365683178E+03   -0.16947E-02   -0.65700E-03 29024   0.380E-01    0.266E-01
DAV:  19    -0.685366086080E+03   -0.40290E-03   -0.33008E-03 29800   0.221E-01    0.148E-01
DAV:  20    -0.685366426741E+03   -0.34066E-03   -0.11473E-03 28232   0.113E-01    0.957E-02
DAV:  21    -0.685366506386E+03   -0.79645E-04   -0.40632E-04 20248   0.654E-02    0.589E-02
DAV:  22    -0.685366532020E+03   -0.25634E-04   -0.22886E-04 18096   0.641E-02    0.477E-02
DAV:  23    -0.685366546195E+03   -0.14175E-04   -0.86354E-05 14368   0.456E-02
   1 F= -.68536655E+03 E0= -.68536156E+03  d E =-.997161E-02  mag=     8.0185

VASP's OUTCAR for state F1-1, positions and forces, with the atoms in the order P P S S S S S S S S S S S S S S S S S S S S S S S S S S S S S S S S Cl Cl Cl Cl Cl Cl Cl Cl Ti Ti Ti Ti Ti Ti Ti Ti V V Nb Nb Ta Ta:
 POSITION                                       TOTAL-FORCE (eV/Angst)
 -----------------------------------------------------------------------------------
      7.24918     -3.42249      7.97004        -0.003768     -0.005865     -0.001812
      7.24918      3.42249      7.97004        -0.003768      0.005865     -0.001812
      9.76745     -1.70436      2.49214        -0.006536     -0.026130      0.019652
      3.71991     -3.42031      6.68636         0.006430      0.000228     -0.000830
      6.34510     -1.72679      3.37612         0.017343     -0.042207      0.007912
      7.01971     -3.39245      5.79301        -0.000712      0.002285     -0.013902
      9.60771     -1.71224      4.52475         0.011790     -0.029438     -0.016250
      3.81644     -3.42577      4.66038         0.000395      0.002686      0.002832
      7.50693      0.00000      0.88242         0.001834     -0.000000     -0.008060
      6.02024     -1.73060      8.29246         0.003636      0.001609     -0.004953
      9.78838     -5.08491      2.44813        -0.004709      0.028958      0.025549
      3.73528      0.00000      6.71499        -0.001458     -0.000000     -0.002419
      6.35641     -5.12205      3.36206         0.021632      0.049467      0.003918
      7.09629      0.00000      5.81128         0.003076      0.000000      0.005940
      0.72683      1.71246      4.52491         0.021240      0.023655     -0.023449
      3.83619      0.00000      4.67104         0.002775     -0.000000     -0.002876
      3.96194      0.00000      1.45369         0.007416      0.000000      0.002495
      6.03309     -5.15403      8.28025         0.001590     -0.000764     -0.005584
      9.78838      5.08491      2.44813        -0.004709     -0.028958      0.025549
      3.71991      3.42031      6.68636         0.006430     -0.000228     -0.000830
      6.35641      5.12205      3.36206         0.021632     -0.049467      0.003918
      7.01971      3.39245      5.79301        -0.000712     -0.002285     -0.013902
      0.72683     -1.71246      4.52491         0.021240     -0.023655     -0.023449
      3.81644      3.42577      4.66038         0.000395     -0.002686      0.002832
     16.43019     -0.00000      0.81643        -0.009706     -0.000000     -0.010331
      6.03309      5.15403      8.28025         0.001590      0.000764     -0.005584
      9.76745      1.70436      2.49214        -0.006536      0.026130      0.019652
     12.48418      0.00000      6.63182        -0.021569     -0.000000     -0.012949
      6.34510      1.72679      3.37612         0.017343      0.042207      0.007912
     -1.69950      0.00000      5.84138        -0.000591      0.000000      0.004745
      9.60771      1.71224      4.52475         0.011790      0.029438     -0.016250
     12.60697      0.00000      4.60970        -0.007102     -0.000000     -0.001363
     12.88003      0.00000      1.40317         0.008403     -0.000000     -0.003807
      6.02024      1.73060      8.29246         0.003636     -0.001609     -0.004953
      7.40489     -3.41309      0.81474         0.004031     -0.000164      0.013587
      9.67534     -1.63745      7.80680         0.003378      0.004474      0.008775
      4.16014     -3.40650      1.48075         0.016400     -0.002156      0.005496
      0.80428      1.63386      7.86250         0.004177     -0.001370      0.008996
      7.40489      3.41309      0.81474         0.004031      0.000164      0.013587
      0.80428     -1.63386      7.86250         0.004177      0.001370      0.008996
      4.16014      3.40650      1.48075         0.016400      0.002156      0.005496
      9.67534      1.63745      7.80680         0.003378     -0.004474      0.008775
      8.18211     -3.41112      3.39210        -0.041306     -0.012471     -0.004264
      5.25155     -1.70172      5.76871         0.001357      0.009236     -0.000459
      5.69505     -1.50658      0.99996        -0.000786      0.002145     -0.002539
     14.60855      1.50302      0.93173         0.002393      0.002578     -0.002890
      8.18211      3.41112      3.39210        -0.041306      0.012471     -0.004264
     14.60855     -1.50302      0.93173         0.002393     -0.002578     -0.002890
      5.25155      1.70172      5.76871         0.001357     -0.009236     -0.000459
      5.69505      1.50658      0.99996        -0.000786     -0.002145     -0.002539
      7.85719      0.00000      8.17921        -0.005413     -0.000000     -0.005324
     -1.00672      0.00000      8.23179        -0.007726     -0.000000     -0.009711
      5.27996     -5.25636      5.75912         0.014547     -0.046031      0.008922
      5.27996      5.25636      5.75912         0.014547      0.046031      0.008922
      8.12796      0.00000      3.41345        -0.048775     -0.000000     -0.012883
     -0.75020      0.00000      3.41895        -0.066210      0.000000     -0.000870
 -----------------------------------------------------------------------------------
    total drift:                               -0.003872     -0.000001      0.015404
